# More states and competing phases in DFT: CsPoF3

DFT here is VASP in r²SCAN+rVV10.

S11, as DFT relaxed it:
P1; a 6.539, b 7.074, c 10.748, α 77.3, β 89.2, γ 89.9
Cs 0.497 0.520 0.248
Cs 0.986 0.984 0.266
Cs 0.481 0.907 0.545
Cs 0.000 0.587 0.963
Po 0.109 0.160 0.768
Po 0.517 0.332 0.746
Po 0.487 0.080 0.040
Po 0.987 0.422 0.479
F 0.768 0.226 0.434
F 0.212 0.240 0.421
F 0.722 0.869 0.046
F 0.716 0.265 0.081
F 0.272 0.276 0.093
F 0.763 0.646 0.453
F 0.504 0.986 0.240
F 0.213 0.641 0.451
F 0.954 0.466 0.709
F 0.242 0.875 0.787
F 0.984 0.513 0.282
F 0.263 0.848 0.073
Cs has 6 to 11 F at 2.92–3.39 Å; Po has 1 to 5 F at 2.07–3.00 Å.

The relaxation of S11 on the coarser k-mesh, printed by the script:
step   energy/eV  volume/Å³  force/(eV/Å)  pressure/GPa  cycles
   1  -421.67297    510.253        1.0909        -0.741      11
   2  -421.66773    500.111        1.3633        -0.521      12
   3  -421.65616    493.022        1.9002          0.52      12
   4  -421.74712    496.193        0.6117         -0.28      13
   5  -421.76554    487.345        0.5097         0.419      11
   6  -421.78728    489.602        0.8126         0.196      12
   7  -421.73458    487.714        0.7992        -0.131      11
   8   -421.8078    491.197        0.6466        -0.306      15
   9   -421.8392    493.248        0.4528        -0.318      12
  10  -421.86907    486.218        0.3834         0.001      12
  11  -421.89719     482.01        0.6128         0.148      11
  12  -421.94439    481.699        0.2522        -0.025      12
  13   -421.9781    481.187        0.3091        -0.037      12
  14  -421.97985    483.555        0.3275         0.066      11
  15   -421.9708    483.797        0.4266        -0.041      12
  16  -422.00961    482.898         0.142         -0.13      13
  17  -422.01246    482.181        0.2811         0.249      12
  18   -422.0219    485.328        0.1789        -0.096      13
  19  -422.02156    482.609        0.1732        -0.123      11
  20  -422.03439    482.217        0.1219         -0.06      12
  21  -422.03753    481.485        0.1565         0.108      12
  22  -422.04538    483.092        0.0763        -0.063      12
  23  -422.04719    482.907        0.0915         0.038      11
  24  -422.05138    483.227        0.0667        -0.006      11
  25  -422.05353    484.054        0.0684        -0.007      12
  26  -422.05489    484.144        0.0461        -0.016      11
  27  -422.05553    483.993         0.035         0.036      11
  28  -422.05608    484.417        0.0269         0.048      12
  29  -422.05529    486.372        0.0374        -0.088      11
  30  -422.05632    484.944        0.0144        -0.014      12

VASP's OSZICAR for S11, on the final 4×4×2 k-mesh:
       N       E                     dE             d eps       ncg     rms          rms(c)
DAV:   1    -0.422176808342E+03   -0.42218E+03   -0.48334E+00  7472   0.172E+01    0.329E+00
DAV:   2    -0.422069610274E+03    0.10720E+00   -0.65525E-01  8904   0.896E+00    0.224E+00
DAV:   3    -0.422063041156E+03    0.65691E-02   -0.11163E-01  8928   0.226E+00    0.156E+00
DAV:   4    -0.422060870826E+03    0.21703E-02   -0.34910E-02  9112   0.179E+00    0.634E-01
DAV:   5    -0.422055925578E+03    0.49452E-02   -0.10154E-02  9088   0.112E+00    0.160E-01
DAV:   6    -0.422055967788E+03   -0.42211E-04   -0.63447E-03  8936   0.474E-01    0.881E-02
DAV:   7    -0.422055763915E+03    0.20387E-03   -0.54915E-04  8336   0.207E-01    0.393E-02
DAV:   8    -0.422055664702E+03    0.99213E-04   -0.21512E-04  7696   0.108E-01    0.315E-02
DAV:   9    -0.422055612652E+03    0.52050E-04   -0.62822E-05  5968   0.857E-02    0.191E-02
DAV:  10    -0.422055602733E+03    0.99195E-05   -0.96339E-05  7384   0.501E-02    0.100E-02
DAV:  11    -0.422055600180E+03    0.25526E-05   -0.73624E-06  3864   0.309E-02
   1 F= -.42205560E+03 E0= -.42205560E+03  d E =-.162074E-40

S18, as DFT relaxed it:
P1; a 6.351, b 6.640, c 12.308, α 74.8, β 88.7, γ 88.9
Cs 0.001 0.240 0.251
Cs 0.502 0.770 0.259
Cs 0.988 0.590 0.551
Cs 0.510 0.410 0.952
Po 0.134 0.918 0.761
Po 0.694 0.052 0.738
Po 0.007 0.836 0.044
Po 0.490 0.163 0.468
F 0.778 0.060 0.066
F 0.247 0.611 0.095
F 0.233 0.053 0.065
F 0.722 0.398 0.422
F 0.771 0.607 0.091
F 0.263 0.944 0.451
F 0.272 0.414 0.412
F 0.721 0.945 0.441
F 0.041 0.632 0.898
F 0.999 0.783 0.216
F 0.257 0.200 0.632
F 0.499 0.214 0.294
Cs has 5 to 12 F at 2.87–3.52 Å; Po has 2 or 5 F at 2.05–3.69 Å.

The relaxation of S18 on the coarser k-mesh, printed by the script:
step   energy/eV  volume/Å³  force/(eV/Å)  pressure/GPa  cycles
   1  -421.87589    510.707        1.0207        -0.809      12
   2  -421.88183     500.55        1.0048        -0.417      12
   3  -421.79702    497.953        1.4213           0.8      12
   4  -421.95982    500.902        0.4831        -0.197      12
   5  -421.95217    503.741        0.3887         0.189      13
   6  -421.98389     502.27        0.6052         0.009      12
   7  -421.98479    505.088        0.4398         0.091      12
   8  -421.92966    500.397         0.485          0.13      16
   9  -421.99797    501.873        0.6537        -0.012      14
  10  -422.00894    503.893        0.3657        -0.017      13
  11  -421.99871     499.75         0.569        -0.001      15
  12  -422.00886    501.989        0.3872        -0.041      12
  13  -422.00509    499.107        0.3489         0.123      12
  14  -422.01905    501.815        0.4193        -0.115      13
  15  -422.00285    498.297        0.4333         0.011      12
  16   -422.0358     501.27        0.2237         0.057      12
  17  -422.03868    499.731        0.1632        -0.066      11
  18  -422.04567    499.939        0.1199        -0.004      12
  19   -422.0477    500.539        0.1285          0.01      11
  20  -422.05602    500.464        0.1046        -0.046      11
  21  -422.07473    499.877        0.1802        -0.084      11
  22  -422.07765    500.156        0.2944        -0.135      12
  23  -422.09052    500.217        0.2152         -0.03      12
  24  -422.09209    500.981        0.2312        -0.092      11
  25  -422.10457    500.975        0.1285        -0.118      11
  26  -422.10651    500.549        0.1385          0.04      10
  27  -422.10952    501.211        0.0484        -0.017      12
  28  -422.11045    501.738        0.0556          0.02      10
  29  -422.11071    503.003        0.0395        -0.092      13
  30  -422.11145    501.833         0.049        -0.001      10
  31  -422.11236     501.72         0.043        -0.014      12
  32  -422.11326    501.416         0.047         0.003      10
  33  -422.11369      500.9        0.0273        -0.022      11
  34  -422.11402     500.71        0.0204         0.018      12
  35  -422.11423    500.841        0.0155         0.009      12
  36  -421.80153    500.841        0.8277         0.149      11
  37  -421.79104    510.915         0.844        -0.209      12
  38  -421.86076    505.024        0.5437        -0.117      11
  39  -421.84805    514.562        0.7464        -0.151      15
  40  -421.85213    501.543         0.559         0.391      14
  41  -421.92723    510.068          0.27        -0.179      12
  42  -421.87827    499.877        0.7907         0.801      11
  43  -421.94779    503.781         0.327        -0.049      12
  44  -421.96153     501.43        0.4365         0.346      12
  45  -421.97006    503.455        0.3159         0.151      12
  46   -421.9697    505.763        0.5976        -0.093      12
  47  -422.00658    503.455        0.3103         0.128      11
  48  -421.98802    493.449        0.2936         0.552      11
  49  -421.90973    501.059        1.3854        -0.422      12
  50  -422.01597    502.501        0.4978         0.104      14
  51  -421.99821    504.665        0.8239        -0.392      12
  52  -422.04542     496.68        0.4917         0.193      12
  53  -422.04678    505.673        0.7944        -0.242      14
  54   -422.0467    506.577        0.7227        -0.183      13
  55   -422.0756    500.466        0.3605        -0.107      11
  56   -422.0739    502.218        0.4899         0.162      11
  57  -422.08631    501.871        0.2917        -0.021      11
  58  -422.08335    506.656        0.4414        -0.044      13
  59  -422.10378    502.625        0.1866         0.053      12
  60  -422.09794    502.825        0.1792        -0.077      11
  61  -422.10907    503.306        0.0772        -0.033      10
  62  -422.10744    503.299        0.1095         0.009      11
  63  -422.10978     502.73         0.074         0.015      13
  64  -422.10946    503.144        0.0848         0.033      11
  65  -422.11082    503.743        0.0448        -0.006      12
  66  -422.11092    503.709         0.039        -0.024      12
  67  -422.11134    503.135        0.0177        -0.003      12
  68  -421.81998    503.135        0.7673         0.139      11
  69  -421.78807    493.121         0.748         0.425      12
  70  -421.83604    504.231         0.623        -0.023      14
  71  -421.85899    505.504        0.5957        -0.026      12
  72  -421.87858     506.12        0.8622         0.013      12
  73  -421.86653    509.185        0.7535        -0.041      13
  74   -421.9232    500.435        0.6446         0.264      14
  75  -421.92542    509.545        0.7434        -0.374      13
  76  -421.95623    506.473        0.3443         0.009      11
  77   -421.9668    503.075          0.33         0.007      13
  78  -421.98835    504.081        0.1638         0.015      11
  79   -421.9987    505.187        0.1759        -0.074      11
  80  -422.01268    506.477        0.2306        -0.185      11
  81  -422.02056    501.778        0.2635         0.119      13
  82  -422.02806    503.762        0.0891        -0.054      12
  83  -422.03053    504.501        0.0575        -0.119      13
  84  -422.03269    503.405        0.0539        -0.047      11
  85  -422.03488    501.997        0.0379         -0.04      11
  86  -422.03599    500.392        0.0299             0      11
  87  -422.03665    500.358        0.0307         0.009      11
  88  -422.03708     500.81        0.0174         0.003      12

VASP's OSZICAR for S18, on the final 4×4×2 k-mesh:
       N       E                     dE             d eps       ncg     rms          rms(c)
DAV:   1    -0.422102365240E+03   -0.42210E+03   -0.38961E+00  7560   0.157E+01    0.280E+00
DAV:   2    -0.422058921595E+03    0.43444E-01   -0.48934E-01  9390   0.584E+00    0.208E+00
DAV:   3    -0.422044860042E+03    0.14062E-01   -0.76163E-02  9630   0.186E+00    0.114E+00
DAV:   4    -0.422040137146E+03    0.47229E-02   -0.24146E-02  9705   0.117E+00    0.457E-01
DAV:   5    -0.422037744814E+03    0.23923E-02   -0.51183E-03  9435   0.496E-01    0.119E-01
DAV:   6    -0.422037276141E+03    0.46867E-03   -0.20813E-03  9675   0.254E-01    0.796E-02
DAV:   7    -0.422036977069E+03    0.29907E-03   -0.71675E-04  8970   0.183E-01    0.380E-02
DAV:   8    -0.422036933062E+03    0.44007E-04   -0.28119E-04  9105   0.902E-02    0.445E-02
DAV:   9    -0.422036929321E+03    0.37406E-05   -0.10298E-04  8430   0.559E-02    0.231E-02
DAV:  10    -0.422036930147E+03   -0.82533E-06   -0.29186E-05  5865   0.327E-02
   1 F= -.42203693E+03 E0= -.42203693E+03  d E =-.131453E-79

S13, as DFT relaxed it:
P1; a 6.393, b 11.535, c 13.679, α 103.7, β 90.5, γ 91.3
Cs 0.519 0.757 0.778
Cs 0.015 0.735 0.004
Cs 0.499 0.424 0.928
Cs 0.021 0.012 0.793
Cs 0.521 0.737 0.247
Cs 0.013 0.729 0.478
Cs 0.493 0.463 0.455
Cs 0.041 0.064 0.314
Po 0.892 0.257 0.579
Po 0.324 0.227 0.635
Po 0.526 0.946 0.543
Po 0.013 0.542 0.701
Po 0.162 0.226 0.083
Po 0.586 0.252 0.169
Po 0.520 0.965 0.059
Po 0.004 0.505 0.197
F 0.769 0.599 0.622
F 0.249 0.608 0.620
F 0.754 0.948 0.948
F 0.736 0.877 0.634
F 0.296 0.892 0.635
F 0.790 0.547 0.816
F 0.513 0.764 0.477
F 0.234 0.555 0.821
F 0.758 0.111 0.644
F 0.000 0.415 0.521
F 0.012 0.722 0.768
F 0.287 0.929 0.941
F 0.783 0.544 0.093
F 0.233 0.550 0.100
F 0.758 0.939 0.430
F 0.756 0.929 0.156
F 0.300 0.921 0.162
F 0.783 0.542 0.315
F 0.528 0.778 0.016
F 0.243 0.541 0.307
F 0.024 0.295 0.242
F 0.282 0.193 0.931
F 0.010 0.689 0.236
F 0.299 0.929 0.425
Cs has 5 to 12 F at 2.89–3.45 Å; Po has 1 to 5 F at 2.06–3.63 Å.

The relaxation of S13 on the coarser k-mesh, printed by the script:
step   energy/eV  volume/Å³  force/(eV/Å)  pressure/GPa  cycles
   1  -843.61931   1024.565        1.0858        -0.787      11
   2  -843.56444   1045.181        0.8372        -0.998      13
   3  -843.70761   1003.798        0.7955        -0.094      13
   4  -843.68337    981.256        1.5668         0.731      12
   5  -843.77082   1000.641        0.7804         0.095      14
   6  -843.79165     993.49        0.7349         0.227      13
   7  -843.77761    997.512        0.8334        -0.199      12
   8  -843.76151   1000.444        0.7043        -0.188      13
   9  -843.80478    987.403        0.6508         0.126      16
  10  -843.77258    998.135        0.6612        -0.205      12
  11  -843.83422    991.789         0.433        -0.036      13
  12  -843.85029    994.164        0.4813        -0.109      14
  13  -843.87314    994.267         0.397        -0.045      13
  14  -843.87599    987.684        0.5843        -0.057      12
  15   -843.8613    986.016        0.5383         0.078      14
  16  -843.88054    993.962        0.6127        -0.071      14
  17  -843.91387     988.17        0.5787        -0.113      13
  18  -843.90763     984.89        0.5223         0.097      15
  19  -843.93476    985.074        0.5673          -0.1      13
  20   -843.9315    986.665        0.6175         0.023      13
  21  -843.98096    982.231        0.3637         0.013      13
  22  -844.00755    981.067        0.4466         -0.04      12
  23  -844.03141    982.703         0.201        -0.047      12
  24  -844.04555    977.363        0.2299          0.05      12
  25  -844.05804    978.083        0.1981        -0.033      12
  26   -844.0532    981.002        0.2665        -0.036      12
  27  -844.06521    980.731        0.2488        -0.029      11
  28  -844.07553    978.898        0.1464         0.015      11
  29  -844.08005    979.239         0.095        -0.052      12
  30  -844.08213    978.255        0.0853         0.006      11
  31  -844.08547    979.154        0.0708        -0.003      12
  32  -844.08709    979.058        0.0857         -0.05      12
  33  -844.08977    977.687        0.0539         0.006      12
  34  -844.09144    977.136        0.0732         0.021      12
  35  -844.09261    977.709        0.0481         0.009      13
  36  -844.09393     978.75        0.0465        -0.029      13
  37  -844.09407    977.823        0.0214          0.01      12
  38   -844.0296    977.823        0.1499         0.006      13
  39  -843.96287    958.387        0.4083         0.493      11
  40  -844.01615    981.889        0.4084        -0.117      13
  41  -844.01396    978.512        0.2909         0.077      12
  42  -844.01712    981.559        0.3303         0.023      12
  43  -844.00909    981.966        0.3449        -0.025      12
  44  -844.09459    977.823        0.0207         0.009      11
  45  -844.03462    997.499        0.3878        -0.407      13
  46  -844.09239    980.353        0.1213        -0.028      10
  47  -844.09018    980.432        0.2713        -0.037      12
  48  -844.09308    980.242        0.1014        -0.051      12
  49  -844.09471    979.202        0.0935         0.016      12
  50   -844.0923    980.438         0.138        -0.049      11
  51  -844.09328    980.892        0.1056        -0.041      12
  52  -844.08599    980.506        0.1774        -0.038      13
  53  -844.09124    980.073         0.122        -0.012      12
  54  -844.09479    980.659        0.0994        -0.038      12
  55  -844.09211    978.871        0.1339        -0.011      10
  56  -844.09458     981.36        0.0751        -0.045      12
  57  -844.09674    979.421        0.0479        -0.004      11
  58  -844.09616    979.534        0.0831        -0.044      11
  59  -844.09759    979.362         0.055         0.013      11
  60    -844.097    979.851        0.0745        -0.053      13
  61  -844.09677    979.638        0.0467        -0.018      11
  62  -844.09733    979.616        0.0398        -0.004      11
  63  -844.03237    979.616        0.1705        -0.034      11
  64   -843.9632    960.145        0.5096         0.431      10
  65  -844.02511    976.459        0.2965         0.076      13
  66  -844.03561    978.001        0.2548         0.026      12
  67   -843.9732    980.027        0.5225         0.087      13
  68  -844.01662    980.239        0.3141        -0.089      12
  69  -844.01877    975.834        0.4218           0.2      12
  70  -844.02179     983.46        0.3918        -0.071      12
  71  -844.01809    979.383        0.2677        -0.031      11
  72  -843.99354    980.688        0.5348         0.023      11
  73    -844.017    978.825        0.6156         0.159      11
  74  -844.03182    982.425        0.3685        -0.136      11
  75  -844.02879    981.822        0.2964         0.058      12
  76  -844.02046    978.072        0.4111         0.054      11
  77  -844.02902    981.006        0.2949        -0.007      12
  78  -844.01643     984.15        0.2993        -0.088      12
  79   -844.0425    978.825        0.1616         0.113      12
  80  -844.04738    981.457        0.1914        -0.071      12
  81  -844.04895    980.552        0.1056         0.016      13
  82   -844.0495    978.561        0.1234          0.07      11
  83  -844.05096     980.58        0.1066        -0.036      12
  84  -844.05195    979.838        0.1042         0.075      10
  85   -844.0528     981.82        0.0414        -0.014      12
  86  -844.05285    980.563        0.0416             0      11
  87  -844.05322     979.78        0.0266         0.033      12

VASP's OSZICAR for S13, on the final 4×2×2 k-mesh:
       N       E                     dE             d eps       ncg     rms          rms(c)
DAV:   1    -0.844056215129E+03   -0.84406E+03   -0.80070E+00  7450   0.194E+01    0.417E+00
DAV:   2    -0.844077891374E+03   -0.21676E-01   -0.83459E-01 10350   0.475E+00    0.271E+00
DAV:   3    -0.844057614743E+03    0.20277E-01   -0.83083E-02 10660   0.197E+00    0.105E+00
DAV:   4    -0.844055295383E+03    0.23194E-02   -0.35334E-02  9890   0.723E-01    0.471E-01
DAV:   5    -0.844053864287E+03    0.14311E-02   -0.75607E-03 10450   0.655E-01    0.272E-01
DAV:   6    -0.844053427709E+03    0.43658E-03   -0.12190E-03  9990   0.196E-01    0.102E-01
DAV:   7    -0.844053301344E+03    0.12636E-03   -0.38574E-04  9110   0.967E-02    0.483E-02
DAV:   8    -0.844053230714E+03    0.70630E-04   -0.17318E-04  8680   0.611E-02    0.291E-02
DAV:   9    -0.844053209665E+03    0.21049E-04   -0.10382E-04  7000   0.428E-02    0.997E-03
DAV:  10    -0.844053210096E+03   -0.43071E-06   -0.38670E-05  5490   0.315E-02
   1 F= -.84405321E+03 E0= -.84405321E+03  d E =-.345364E-38

S19, as DFT relaxed it:
P1; a 6.462, b 7.078, c 21.287, α 83.7, β 89.3, γ 89.9
Cs 0.868 0.313 0.373
Cs 0.871 0.269 0.024
Cs 0.373 0.840 0.383
Cs 0.374 0.389 0.229
Cs 0.875 0.804 0.873
Cs 0.370 0.326 0.883
Cs 0.860 0.777 0.523
Cs 0.379 0.877 0.730
Po 0.272 0.919 0.133
Po 0.862 0.750 0.123
Po 0.883 0.856 0.269
Po 0.362 0.296 0.489
Po 0.501 0.404 0.634
Po 0.915 0.243 0.622
Po 0.867 0.346 0.769
Po 0.370 0.785 0.989
F 0.098 0.634 0.296
F 0.109 0.071 0.285
F 0.590 0.506 0.462
F 0.143 0.517 0.465
F 0.140 0.083 0.474
F 0.651 0.649 0.291
F 0.430 0.640 0.105
F 0.646 0.064 0.274
F 0.365 0.304 0.392
F 0.861 0.851 0.368
F 0.131 0.193 0.141
F 0.593 0.093 0.476
F 0.099 0.140 0.791
F 0.103 0.553 0.775
F 0.593 0.001 0.967
F 0.143 0.995 0.963
F 0.145 0.576 0.976
F 0.652 0.122 0.795
F 0.346 0.129 0.605
F 0.640 0.560 0.787
F 0.376 0.796 0.892
F 0.882 0.338 0.868
F 0.637 0.678 0.645
F 0.599 0.578 0.974
Cs has 6 to 11 F at 2.90–3.45 Å; Po has 1 to 5 F at 2.06–2.94 Å.

The relaxation of S19 on the coarser k-mesh, printed by the script:
step   energy/eV  volume/Å³  force/(eV/Å)  pressure/GPa  cycles
   1  -843.11645   1021.847        1.1816        -0.694      13
   2  -843.10523   1001.536        1.3363        -0.355      14
   3  -843.18168   1021.121        1.2076        -0.006      14
   4  -843.25492    999.943        1.6921         0.175      13
   5  -843.38789    992.027        0.8746        -0.073      13
   6  -843.52117    987.385        0.8122        -0.183      11
   7  -843.64016    988.378         0.692        -0.529      11
   8  -843.69469    982.074         0.812        -0.045      13
   9  -843.81751    986.268         0.734        -0.363      12
  10  -843.87088    972.982        0.3029        -0.098      13
  11  -843.85929    969.045        0.6469         0.107      13
  12  -843.92183    970.846        0.6283        -0.115      13
  13  -843.96484    969.551        0.4143        -0.098      11
  14  -843.92482    964.048        0.7887         0.338      14
  15  -844.00449    968.057        0.2621        -0.065      13
  16  -844.01871    964.877         0.384         0.077      12
  17  -844.02606    961.226        0.3732          0.19      11
  18  -844.01357    969.741        0.4475        -0.129      13
  19   -844.0452    966.188         0.444        -0.092      12
  20   -844.0657     966.36        0.4085         -0.12      12
  21  -844.08427    965.328        0.3618         0.028      12
  22  -844.08718    964.058        0.2436        -0.031      12
  23  -844.10486    966.069        0.2165        -0.015      12
  24  -844.10282    962.976        0.2871        -0.064      14
  25  -844.12508    966.343        0.2201        -0.082      11
  26  -844.11886    961.768        0.2408         0.004      11
  27  -844.13525    961.877        0.1819        -0.008      12
  28  -844.14107    962.937        0.2765         0.001      11
  29  -844.14887    963.896        0.1046         -0.03      12
  30  -844.15439    963.962        0.1622        -0.012      12
  31   -844.1603     963.43        0.0655        -0.021      12
  32  -844.15704    963.431         0.064        -0.044      11
  33  -844.11299    944.286        0.2932         0.425      10
  34  -844.14135    962.458        0.3322         0.047      14
  35  -844.14972    961.394        0.3097         0.063      12
  36  -844.14648    962.541         0.279        -0.024      11
  37   -844.1285    961.382         0.489         0.141      11
  38  -844.14233    962.966        0.2293         0.043      12
  39  -844.14888    962.915        0.3059         0.037      11
  40  -844.14981    963.213        0.2806         0.108      12
  41  -844.14723    962.306        0.2295        -0.013      11
  42  -844.15684    963.958        0.2133         0.088      11
  43  -844.14312    964.491        0.3087         0.021      11
  44  -844.15873    963.559         0.144         0.037      11
  45  -844.15426    963.895        0.2823        -0.006      12
  46  -844.14933    962.274        0.3475         0.072      11
  47  -844.15761    964.209        0.2469        -0.053      12
  48  -844.16015    962.814        0.1358          0.02      12
  49  -844.15021    963.214        0.2659         0.005      11
  50   -844.1566    964.184        0.1445          0.02      11
  51  -844.16387    964.181        0.1258         0.017      12
  52  -844.16216    964.229        0.1448        -0.025      11
  53  -844.16612    963.603        0.0853         0.055      10
  54  -844.16428    964.912        0.1038        -0.035      13
  55  -844.16676    963.981         0.094         0.016      12
  56   -844.1661    965.482         0.125        -0.051      13
  57  -844.16785    964.966        0.0724         0.018      12
  58  -844.16797    964.391        0.0712        -0.018      13
  59  -844.16944    964.167         0.045         0.007      13
  60  -844.16964    964.704        0.0503         0.038      12
  61  -844.16988    966.209        0.0559         0.048      12
  62  -844.16628    972.278        0.0596         -0.17      11
  63  -844.17023    967.743        0.0391        -0.055      11

VASP's OSZICAR for S19, on the final 4×4×1 k-mesh:
       N       E                     dE             d eps       ncg     rms          rms(c)
DAV:   1    -0.844093725545E+03   -0.84409E+03   -0.76835E+00  6440   0.190E+01    0.354E+00
DAV:   2    -0.844132013949E+03   -0.38288E-01   -0.94744E-01  8620   0.510E+00    0.290E+00
DAV:   3    -0.844110084780E+03    0.21929E-01   -0.84490E-02  8960   0.209E+00    0.163E+00
DAV:   4    -0.844105858751E+03    0.42260E-02   -0.34847E-02  8280   0.740E-01    0.432E-01
DAV:   5    -0.844105354647E+03    0.50410E-03   -0.70507E-03  8860   0.590E-01    0.272E-01
DAV:   6    -0.844104994182E+03    0.36047E-03   -0.94912E-04  8170   0.163E-01    0.131E-01
DAV:   7    -0.844104647693E+03    0.34649E-03   -0.66312E-04  8400   0.168E-01    0.310E-02
DAV:   8    -0.844104588021E+03    0.59673E-04   -0.26737E-04  7580   0.672E-02    0.247E-02
DAV:   9    -0.844104553655E+03    0.34365E-04   -0.53992E-05  4880   0.470E-02    0.970E-03
DAV:  10    -0.844104538274E+03    0.15382E-04   -0.33069E-05  4340   0.348E-02    0.565E-03
DAV:  11    -0.844104540646E+03   -0.23719E-05   -0.14658E-05  3490   0.264E-02
   1 F= -.84410454E+03 E0= -.84410454E+03  d E =-.880260-135

S20, as DFT relaxed it:
P1; a 6.390, b 11.387, c 13.625, α 103.0, β 90.9, γ 92.2
Cs 0.910 0.243 0.128
Cs 0.400 0.231 0.378
Cs 0.877 0.929 0.322
Cs 0.437 0.546 0.190
Cs 0.911 0.243 0.628
Cs 0.400 0.232 0.877
Cs 0.876 0.928 0.822
Cs 0.437 0.548 0.690
Po 0.679 0.743 0.024
Po 0.243 0.728 0.452
Po 0.920 0.461 0.419
Po 0.399 0.015 0.088
Po 0.677 0.743 0.522
Po 0.245 0.728 0.953
Po 0.920 0.462 0.919
Po 0.399 0.014 0.589
F 0.695 0.418 0.021
F 0.684 0.412 0.305
F 0.166 0.052 0.491
F 0.612 0.059 0.484
F 0.634 0.065 0.205
F 0.145 0.425 0.023
F 0.551 0.809 0.175
F 0.134 0.423 0.301
F 0.394 0.200 0.125
F 0.918 0.275 0.386
F 0.803 0.665 0.367
F 0.170 0.038 0.200
F 0.146 0.425 0.523
F 0.696 0.418 0.521
F 0.166 0.053 0.990
F 0.611 0.059 0.983
F 0.635 0.065 0.705
F 0.134 0.425 0.801
F 0.548 0.812 0.673
F 0.683 0.414 0.805
F 0.394 0.200 0.626
F 0.918 0.276 0.885
F 0.805 0.667 0.867
F 0.171 0.038 0.701
Cs has 6 or 12 F at 2.90–3.48 Å; Po has 2 or 5 F at 2.06–3.50 Å.

The relaxation of S20 on the coarser k-mesh, printed by the script:
step   energy/eV  volume/Å³  force/(eV/Å)  pressure/GPa  cycles
   1  -843.19882   1043.817        1.3735        -0.741      13
   2  -843.18873   1023.077        1.2983        -0.266      11
   3   -843.2763   1029.612        1.0563        -0.169      12
   4   -843.1609   1023.029        0.9416         0.257      16
   5  -843.26459   1021.021        1.0206         0.144      14
   6  -843.36145   1024.948        0.6903        -0.101      12
   7  -843.35959   1017.056        0.6192         0.006      14
   8  -843.34279   1026.013        0.9226         0.079      13
   9  -843.38419   1026.442        0.7465        -0.221      13
  10  -843.35619   1013.041        0.8957         0.155      13
  11  -843.41359   1022.712        0.5182        -0.137      13
  12  -843.41013   1019.981        0.6363         0.384      13
  13  -843.47167    1018.99        0.4475         -0.11      13
  14   -843.4737   1021.058        0.4709        -0.002      13
  15  -843.48588   1019.776        0.7477          0.22      13
  16  -843.49634   1018.143        0.8046          0.06      14
  17  -843.56719   1019.521        0.5481        -0.144      12
  18  -843.61472   1014.903        0.4567        -0.031      12
  19  -843.67299   1010.387        0.4812         0.047      14
  20   -843.7451     1008.4        0.3863         0.027      11
  21  -843.79666    1004.58        0.2815         0.049      10
  22   -843.7732   1002.179        0.9033        -0.019      14
  23    -843.841   1002.874         0.221        -0.073      12
  24  -843.82382   1000.261        0.6153        -0.065      14
  25  -843.86128    998.246        0.3514        -0.007      12
  26  -843.86312    996.879        0.3389         0.036      11
  27  -843.88064    999.039        0.2582        -0.058      11
  28  -843.88243    995.846        0.2941        -0.012      11
  29  -843.89742    998.265         0.214          0.04      11
  30  -843.89868    996.985        0.2161        -0.011      11
  31  -843.91054    998.084        0.1306         -0.01      13
  32  -843.91628    998.251        0.1777        -0.013      12
  33   -843.9252    998.446        0.1231        -0.006      12
  34  -843.92734    996.089        0.1288        -0.056      11
  35  -843.93743    995.004        0.1078        -0.031      12
  36  -843.94749     991.51        0.1231         0.003      11
  37  -843.95298    990.259        0.1719         0.005      11
  38  -843.96362    987.745        0.1711         0.024      12
  39  -843.96938     987.38        0.1791        -0.136      12
  40  -843.98321    985.677        0.2238        -0.061      12
  41  -844.00044    978.835        0.2678         -0.05      12
  42  -843.89157    978.835        0.2593        -0.024      12
  43  -843.85288    998.533        0.2862        -0.357      13
  44  -843.87711    976.329        0.3552         0.243      19
  45  -843.89847    984.775        0.3102        -0.165      13
  46  -843.87258    982.144        0.4507        -0.114      13
  47  -843.81924    977.397        0.8038         0.111      13
  48  -843.87524    974.304        0.6801         0.091      12
  49  -843.99281    984.776        0.3141        -0.159      11
  50  -843.95398    965.201        0.4443         0.205      11
  51  -843.96245    977.804        0.4823         0.108      12
  52  -843.98432    971.023        0.3834         0.129      12
  53  -844.00819    975.188        0.5414        -0.101      12
  54  -844.00393     972.77        0.4085         0.007      12
  55   -843.9951    972.432        0.6316         0.182      12
  56  -843.98761    972.015        0.6444         0.004      11
  57  -843.99284    970.964        0.5226         0.076      11
  58  -844.01445    974.194        0.6974        -0.038      11
  59  -844.03753    967.673        0.7699         0.048      11
  60  -844.06515    966.007        0.3852         0.148      13
  61  -844.08857    971.618         0.367        -0.001      13
  62  -844.07173    971.066        0.5563        -0.187      11
  63  -844.10587    963.581        0.4442         0.112      11
  64  -844.07074    966.084        0.5757         0.074      12
  65  -844.12303    968.615        0.2659        -0.035      12
  66   -844.0979    971.905        0.4696        -0.167      12
  67  -844.13517    966.359        0.2444        -0.051      11
  68   -844.1073    960.537        0.5315         0.312      12
  69  -844.15358    966.738        0.2271        -0.101      11
  70  -844.16265    964.121        0.1263         0.037      11
  71  -844.16694    962.863        0.1271          0.11      11
  72  -844.16949    964.978        0.1313        -0.062      12
  73  -844.17232    965.377        0.1063        -0.041      11
  74  -844.17133    962.297        0.0915         0.074      11
  75   -844.1741    963.402        0.0945        -0.009      11
  76  -844.17443    962.829        0.0551         0.043      11
  77  -844.17582    963.133        0.0591         0.025      11
  78  -844.17693    964.537        0.0382        -0.008      12
  79  -844.08471    964.537         0.121        -0.034      11
  80  -844.02284    983.945          0.32          -0.3      13
  81  -844.05475    959.117        0.4411         0.305      12
  82  -844.04973    963.592        0.4319         0.059      11
  83  -844.06373    964.772          0.44        -0.016      12
  84  -844.08641    961.252        0.3028         0.151      12
  85  -844.08026    965.448        0.3169        -0.076      12
  86  -844.07204    966.282        0.4303         0.012      11
  87  -844.06212     962.94        0.5609        -0.052      11
  88  -844.04624     970.73        0.4283        -0.177      12
  89  -844.07538    964.344         0.594        -0.023      13
  90  -844.07248    966.901         0.475        -0.124      12
  91  -844.09252    965.992        0.2644        -0.043      12
  92  -844.08767    964.311        0.2372        -0.023      12
  93  -844.09359      962.6        0.1739        -0.017      12
  94  -844.09442    963.357        0.2162         0.101      11
  95  -844.09257    966.166        0.2281        -0.016      12
  96  -844.09272    963.984        0.2645        -0.029      12
  97  -844.10228    965.415        0.1132        -0.039      13
  98  -844.10232    964.681        0.1259         -0.01      10
  99  -844.13599    964.681        0.1929         -0.02      11
 100  -844.07827    945.488        0.3085         0.395      11
 101  -844.01134    963.879        0.7591        -0.166      12
 102  -844.08806    963.885        0.7311        -0.038      11
 103  -844.10159     963.07         0.841         0.085      11
 104  -844.13684    960.306        0.3707         0.006      11
 105  -844.12331    961.864        0.5324        -0.068      13
 106   -844.0773    965.691        0.9333        -0.005      13
 107  -844.12976    964.268        0.3081        -0.157      12
 108  -844.10205    959.556        0.5875         0.241      12
 109  -844.13357    963.696        0.4334         -0.08      11
 110  -844.14483    963.862        0.3312        -0.085      12
 111  -844.13661    962.903        0.2748        -0.097      12
 112  -844.12536    961.141        0.5396         0.138      12
 113  -844.14646    963.993        0.3188        -0.021      12
 114  -844.16052    962.354        0.2155        -0.043      11
 115  -844.16632    963.131         0.186        -0.031      12
 116  -844.17522    963.234        0.1341         0.002      12
 117   -844.1742    961.988        0.1628        -0.077      10
 118  -844.17782    963.098        0.1018        -0.011      12
 119   -844.1779     962.08        0.0924        -0.034      12
 120  -844.17926    963.057        0.0405        -0.002      12
 121  -844.17845    964.806        0.0731        -0.066      13
 122  -844.17962    963.502        0.0315        -0.023      13
 123  -844.08904    963.502        0.1108        -0.023      11
 124  -844.03582    982.893        0.2511         -0.38      12
 125   -844.0738    962.099        0.2634          0.17      12
 126  -844.09058    962.407        0.1785         0.076      12
 127    -844.059    966.449        0.3313        -0.155      12
 128  -844.08568    963.369        0.3553         0.084      11
 129  -844.07962    967.163        0.2591        -0.084      11
 130  -844.07601     966.69        0.3586        -0.121      12
 131  -844.08256    966.103        0.1993        -0.101      12
 132  -844.08719    962.213        0.2389          0.11      11
 133  -844.07465    970.842        0.3218        -0.263      12
 134  -844.08587    963.741        0.3388         0.038      12
 135  -844.08441    966.366        0.3441        -0.111      11
 136  -844.09769    965.507         0.203        -0.057      11
 137  -844.09293    964.122        0.2386         0.023      12
 138  -844.10229    965.094        0.1755        -0.048      11
 139  -844.10315    963.424        0.1126         0.026      10
 140  -844.10558    964.559        0.1067         0.025      11
 141  -844.10497    966.103        0.0598         0.011      11
 142  -844.10569    967.747        0.0962        -0.069      12
 143  -844.10629    965.519        0.0614        -0.099      10
 144  -844.10527    961.461        0.0919         0.055      11
 145  -844.10672    963.259        0.0442         0.026      12
 146  -844.10646    963.782        0.0725         0.019      12
 147  -844.10745    964.976        0.0174        -0.011      13

VASP's OSZICAR for S20, on the final 4×2×2 k-mesh:
       N       E                     dE             d eps       ncg     rms          rms(c)
DAV:   1    -0.844100561391E+03   -0.84410E+03   -0.79088E+00  7920   0.190E+01    0.356E+00
DAV:   2    -0.844131772501E+03   -0.31211E-01   -0.83922E-01 10310   0.471E+00    0.287E+00
DAV:   3    -0.844113247861E+03    0.18525E-01   -0.73613E-02 10780   0.194E+00    0.162E+00
DAV:   4    -0.844108610309E+03    0.46376E-02   -0.31823E-02  9920   0.698E-01    0.410E-01
DAV:   5    -0.844107934947E+03    0.67536E-03   -0.65348E-03 10650   0.553E-01    0.265E-01
DAV:   6    -0.844107486637E+03    0.44831E-03   -0.93107E-04 10000   0.155E-01    0.114E-01
DAV:   7    -0.844107173005E+03    0.31363E-03   -0.61742E-04 10080   0.159E-01    0.328E-02
DAV:   8    -0.844107138832E+03    0.34173E-04   -0.27750E-04  9370   0.689E-02    0.226E-02
DAV:   9    -0.844107118911E+03    0.19921E-04   -0.72820E-05  6510   0.443E-02    0.112E-02
DAV:  10    -0.844107118365E+03    0.54549E-06   -0.37397E-05  5520   0.311E-02
   1 F= -.84410712E+03 E0= -.84410712E+03  d E =-.114784-124

S24, as DFT relaxed it:
P1; a 9.128, b 9.255, c 12.457, α 89.0, β 68.9, γ 88.8
Cs 0.244 0.751 0.250
Cs 0.236 0.261 0.258
Cs 0.327 0.008 0.568
Cs 0.152 0.012 0.945
Cs 0.740 0.256 0.260
Cs 0.739 0.767 0.256
Cs 0.845 0.507 0.558
Cs 0.635 0.512 0.956
Po 0.743 0.149 0.764
Po 0.639 0.858 0.749
Po 0.585 0.020 0.041
Po 0.124 0.612 0.754
Po 0.365 0.403 0.757
Po 0.382 0.512 0.476
Po 0.092 0.512 0.035
Po 0.893 0.001 0.471
F 0.675 0.011 0.445
F 0.579 0.238 0.091
F 0.140 0.991 0.417
F 0.580 0.792 0.073
F 0.402 0.735 0.437
F 0.337 0.010 0.094
F 0.397 0.287 0.445
F 0.805 0.008 0.062
F 0.547 0.567 0.752
F 0.505 0.185 0.903
F 0.473 0.509 0.299
F 0.515 0.008 0.218
F 0.177 0.508 0.434
F 0.077 0.734 0.072
F 0.627 0.514 0.440
F 0.073 0.287 0.068
F 0.901 0.227 0.439
F 0.846 0.513 0.079
F 0.912 0.778 0.430
F 0.303 0.513 0.069
F 0.974 0.099 0.625
F 0.222 0.217 0.757
F 0.964 0.009 0.294
F 0.010 0.507 0.212
Cs has 5 to 12 F at 2.85–3.38 Å; Po has 0 to 6 F at 2.06–2.83 Å.

The relaxation of S24 on the coarser k-mesh, printed by the script:
step   energy/eV  volume/Å³  force/(eV/Å)  pressure/GPa  cycles
   1  -843.47839   1024.469        1.1222        -0.918      13
   2  -843.52815   1004.109        1.2916          -0.6      11
   3  -843.57165    990.215         1.058         0.065      11
   4  -843.58302    988.866        1.6276         0.404      12
   5  -843.66498    988.442        1.3473         0.136      13
   6  -843.73466   1000.042        1.0216        -0.392      13
   7  -843.75492     995.03        0.7185         -0.33      13
   8   -843.7773    987.408        0.5438        -0.018      13
   9  -843.80735    979.904        0.5365          0.12      13
  10  -843.86752    981.561         0.458         0.102      16
  11  -843.86878     992.11         0.454         -0.11      13
  12  -843.82433     990.03        0.7766        -0.148      13
  13  -843.85779     977.84        0.4653        -0.121      16
  14  -843.82138    976.919        0.7497         0.209      16
  15  -843.87001    974.336         0.439         0.088      13
  16  -843.86013     985.13        0.5394        -0.136      12
  17  -843.90144    975.875        0.4851         0.096      16
  18  -843.91191    990.184        0.3396        -0.088      13
  19  -843.93273    982.477        0.3733        -0.055      15
  20  -843.93309    976.678        0.2865        -0.022      13
  21  -843.94516    978.244        0.2802         0.123      13
  22  -843.93425     985.47        0.4402        -0.134      13
  23    -843.955    982.104        0.2914        -0.035      11
  24  -843.95359    979.975        0.2848        -0.023      12
  25   -843.9626    981.936        0.2105         -0.05      12
  26  -843.96473    978.595         0.147         0.055      11
  27  -843.96562    982.014        0.1179        -0.038      13
  28  -843.96125    981.281        0.1647        -0.033      13
  29  -843.96877    979.909        0.1202         0.021      12
  30  -843.96903    981.286        0.0757         0.061      11
  31  -843.96913    984.107         0.111        -0.098      15
  32  -843.97065    981.208        0.0749         0.004      11
  33  -843.97076    981.307        0.0585        -0.014      13
  34  -843.97109    981.272          0.07        -0.002      13
  35  -843.97151    981.296        0.0341         0.017      12

VASP's OSZICAR for S24, on the final 3×3×2 k-mesh:
       N       E                     dE             d eps       ncg     rms          rms(c)
DAV:   1    -0.844059035956E+03   -0.84406E+03   -0.74064E+00  7504   0.175E+01    0.344E+00
DAV:   2    -0.844003032131E+03    0.56004E-01   -0.87430E-01  8592   0.664E+00    0.314E+00
DAV:   3    -0.843991942139E+03    0.11090E-01   -0.10104E-01  9080   0.181E+00    0.249E+00
DAV:   4    -0.843988424350E+03    0.35178E-02   -0.34263E-02  8424   0.132E+00    0.990E-01
DAV:   5    -0.843978871077E+03    0.95533E-02   -0.22018E-02  8552   0.114E+00    0.296E-01
DAV:   6    -0.843979088627E+03   -0.21755E-03   -0.13000E-02  8392   0.526E-01    0.116E-01
DAV:   7    -0.843978777674E+03    0.31095E-03   -0.90296E-04  7512   0.186E-01    0.585E-02
DAV:   8    -0.843978574723E+03    0.20295E-03   -0.40181E-04  7056   0.102E-01    0.405E-02
DAV:   9    -0.843978537662E+03    0.37062E-04   -0.14640E-04  6512   0.756E-02    0.286E-02
DAV:  10    -0.843978523506E+03    0.14156E-04   -0.91675E-05  5472   0.418E-02    0.123E-02
DAV:  11    -0.843978519516E+03    0.39894E-05   -0.29848E-05  4208   0.366E-02
   1 F= -.84397852E+03 E0= -.84397852E+03  d E =-.133096E-19

S25, as DFT relaxed it:
P1; a 9.593, b 9.620, c 10.743, α 79.9, β 82.5, γ 83.8
Cs 0.223 0.750 0.761
Cs 0.742 0.775 0.736
Cs 0.021 0.568 0.447
Cs 0.957 0.967 0.031
Cs 0.724 0.252 0.762
Cs 0.245 0.277 0.736
Cs 0.510 0.060 0.466
Cs 0.446 0.458 0.052
Po 0.805 0.355 0.253
Po 0.168 0.160 0.243
Po 0.955 0.473 0.967
Po 0.301 0.864 0.255
Po 0.668 0.666 0.243
Po 0.513 0.554 0.530
Po 0.447 0.969 0.967
Po 0.019 0.057 0.531
F 0.000 0.267 0.572
F 0.971 0.268 0.916
F 0.025 0.832 0.547
F 0.180 0.466 0.939
F 0.288 0.560 0.557
F 0.942 0.697 0.945
F 0.721 0.533 0.582
F 0.963 0.008 0.731
F 0.463 0.557 0.299
F 0.010 0.465 0.199
F 0.746 0.494 0.916
F 0.992 0.524 0.770
F 0.496 0.759 0.581
F 0.243 0.992 0.905
F 0.475 0.503 0.726
F 0.671 0.959 0.967
F 0.526 0.330 0.552
F 0.441 0.195 0.950
F 0.223 0.034 0.593
F 0.466 0.759 0.926
F 0.606 0.272 0.257
F 0.867 0.750 0.237
F 0.795 0.067 0.531
F 0.504 0.018 0.767
Cs has 6 to 11 F at 2.88–3.42 Å; Po has 0 to 5 F at 2.07–3.14 Å.

The relaxation of S25 on the coarser k-mesh, printed by the script:
step   energy/eV  volume/Å³  force/(eV/Å)  pressure/GPa  cycles
   1  -843.30459    1008.85        1.0375        -0.895      12
   2  -843.28088    988.797        1.2715        -0.575      11
   3  -843.40759    982.318        0.7875         0.069      15
   4   -843.4808    969.107        0.3992         0.248      11
   5  -843.51747    970.068        0.4406         0.069      12
   6  -843.51554    972.392        0.4886        -0.089      12
   7  -843.58591    967.339        0.4973        -0.001      16
   8  -843.58705    970.153        0.3627        -0.125      13
   9   -843.5522    973.293        0.7383        -0.109      13
  10  -843.58027    965.323        0.5999        -0.045      13
  11  -843.60964    960.719        0.4816         0.194      13
  12  -843.65091    965.272        0.5091          0.15      13
  13  -843.58508    964.896        0.6739        -0.119      14
  14  -843.65243    967.758        0.3846        -0.233      13
  15  -843.68326    963.767        0.3569         0.018      13
  16  -843.65181    958.874        0.4321         0.265      14
  17   -843.6875    966.549        0.3308        -0.118      13
  18   -843.6996    964.641        0.4559        -0.013      14
  19  -843.71384    960.172        0.2938         0.111      12
  20  -843.71339    963.478        0.4038        -0.038      12
  21  -843.71454    963.939        0.4335        -0.023      12
  22  -843.67895     965.81        0.5771        -0.125      12
  23  -843.72413    960.823        0.2435         0.064      13
  24  -843.70206    962.131        0.3736        -0.082      12
  25    -843.722    962.673        0.3249         0.125      13
  26  -843.72527    965.744        0.4205        -0.203      12
  27  -843.73741    961.765        0.2738         0.084      12
  28  -843.73689    965.034        0.3099        -0.077      12
  29  -843.75293    962.549         0.178         0.006      10
  30   -843.7577    964.954        0.1704        -0.033      13
  31  -843.76251    964.206        0.0624        -0.015      12
  32  -843.76207    963.052         0.091         0.069      11
  33  -843.76449    965.091         0.074        -0.031      13
  34  -843.76323    964.285        0.0937         0.016      11
  35  -843.76554    964.047         0.043         0.044      11

VASP's OSZICAR for S25, on the final 3×3×2 k-mesh:
       N       E                     dE             d eps       ncg     rms          rms(c)
DAV:   1    -0.843847143357E+03   -0.84385E+03   -0.72502E+00  7344   0.173E+01    0.350E+00
DAV:   2    -0.843779445049E+03    0.67698E-01   -0.85719E-01  8584   0.657E+00    0.319E+00
DAV:   3    -0.843769989287E+03    0.94558E-02   -0.10257E-01  9048   0.178E+00    0.252E+00
DAV:   4    -0.843768550661E+03    0.14386E-02   -0.37902E-02  8288   0.145E+00    0.100E+00
DAV:   5    -0.843759568464E+03    0.89822E-02   -0.20255E-02  8608   0.108E+00    0.304E-01
DAV:   6    -0.843759630128E+03   -0.61663E-04   -0.13064E-02  8520   0.547E-01    0.103E-01
DAV:   7    -0.843759496953E+03    0.13317E-03   -0.89887E-04  7640   0.179E-01    0.551E-02
DAV:   8    -0.843759381403E+03    0.11555E-03   -0.20537E-04  7072   0.725E-02    0.260E-02
DAV:   9    -0.843759340544E+03    0.40860E-04   -0.66139E-05  5320   0.622E-02    0.229E-02
DAV:  10    -0.843759329315E+03    0.11229E-04   -0.11330E-04  5856   0.434E-02
   1 F= -.84375933E+03 E0= -.84375933E+03  d E =-.129618E-18

S29, as DFT relaxed it:
P1; a 9.251, b 9.434, c 11.948, α 78.7, β 73.7, γ 85.1
Cs 0.243 0.742 0.256
Cs 0.226 0.225 0.254
Cs 0.376 0.961 0.563
Cs 0.099 0.047 0.949
Cs 0.753 0.239 0.247
Cs 0.729 0.725 0.278
Cs 0.899 0.401 0.565
Cs 0.583 0.546 0.958
Po 0.526 0.167 0.772
Po 0.807 0.986 0.767
Po 0.569 0.023 0.045
Po 0.041 0.673 0.752
Po 0.356 0.567 0.707
Po 0.396 0.410 0.476
Po 0.068 0.536 0.041
Po 0.917 0.929 0.484
F 0.699 0.951 0.460
F 0.552 0.238 0.075
F 0.155 0.941 0.439
F 0.556 0.794 0.081
F 0.249 0.251 0.602
F 0.330 0.021 0.079
F 0.443 0.231 0.394
F 0.780 0.014 0.087
F 0.411 0.657 0.502
F 0.397 0.971 0.802
F 0.493 0.510 0.299
F 0.499 0.986 0.229
F 0.203 0.455 0.411
F 0.039 0.748 0.082
F 0.629 0.385 0.473
F 0.985 0.484 0.224
F 0.920 0.156 0.442
F 0.056 0.307 0.063
F 0.919 0.711 0.455
F 0.265 0.527 0.102
F 0.624 0.382 0.758
F 0.301 0.458 0.892
F 0.968 0.964 0.300
F 0.832 0.538 0.066
Cs has 5 to 12 F at 2.89–3.59 Å; Po has 0 to 6 F at 2.07–2.43 Å.

The relaxation of S29 on the coarser k-mesh, printed by the script:
step   energy/eV  volume/Å³  force/(eV/Å)  pressure/GPa  cycles
   1  -843.23671   1026.412         0.984        -0.838      12
   2  -843.24879   1006.012        1.0963        -0.489      11
   3  -843.27145    997.336        0.9111         0.093      13
   4  -843.31687    978.333        0.7774         0.385      13
   5  -843.36405    978.614        0.7699         0.526      15
   6    -843.293    994.056        1.4302        -0.294      13
   7  -843.43913    994.618          0.71        -0.198      12
   8  -843.46058    995.479        0.7288        -0.466      12
   9  -843.42986     988.64        1.1156        -0.458      13
  10  -843.48825    974.128        0.7397           0.3      13
  11  -843.56831    972.673        0.8722         0.169      13
  12  -843.50691    984.372        0.9431        -0.397      13
  13  -843.58679    978.341        0.7936         -0.04      13
  14  -843.65836    976.176        0.6123         -0.16      11
  15  -843.55929    987.793        0.5498        -0.445      12
  16  -843.67369    971.946        0.3935         0.228      14
  17  -843.66003    980.006        0.4483         -0.12      13
  18  -843.70705    976.443          0.29        -0.115      11
  19  -843.70434    978.661        0.2886        -0.107      12
  20  -843.71562    976.779        0.2008         -0.04      12
  21   -843.7171     974.77        0.2197          0.11      11
  22  -843.72629    974.724        0.3387        -0.064      13
  23  -843.72638    977.762        0.1849        -0.104      12
  24  -843.73693    974.453        0.1778         0.027      10
  25  -843.73112    975.913        0.1872         0.041      13
  26  -843.74108    973.961        0.2081         0.025      10
  27  -843.74909    978.563        0.1628        -0.075      12
  28  -843.75669    976.643        0.1166         0.024      11
  29  -843.76304    976.476        0.1038         0.003      12
  30  -843.76727    977.639        0.0751        -0.009      12
  31   -843.7702    978.587        0.0784        -0.002      12
  32  -843.77232    979.309        0.0537        -0.008      13
  33  -843.77421    979.152        0.0445         0.052      11
  34  -843.77563    980.383        0.0715        -0.005      12
  35  -843.77821    982.209        0.0438        -0.052      12
  36  -843.78038    982.038        0.0502             0      13
  37  -843.77568    983.798        0.1453         0.012      12
  38  -843.78303    982.632        0.0551         0.148      10
  39  -843.77922    982.632        0.0517         0.072      13
  40  -843.71756   1002.406        0.4489         -0.28      13
  41  -843.74594    988.655        0.3297        -0.036      11
  42  -843.76592    990.965        0.2497        -0.115      10
  43  -843.77744    986.089        0.1294        -0.061      11
  44  -843.77254     989.49        0.2497        -0.068      12
  45  -843.76439    988.768        0.3213         -0.11      13
  46  -843.74258     989.76        0.3981         0.016      13
  47  -843.77038    987.017        0.3167        -0.107      11
  48  -843.76922    989.991        0.2057        -0.157      11
  49  -843.78161    986.005        0.0812         -0.01      12
  50  -843.77801    988.297        0.1713        -0.055      12
  51  -843.78148    984.827        0.1472        -0.037      11
  52  -843.78121    986.065        0.1225         0.044      11
  53  -843.77986    988.001         0.159        -0.079      12
  54  -843.78197    985.698        0.1037        -0.041      11
  55  -843.78131    986.942        0.1131         -0.03      12
  56  -843.78001    983.163        0.1738         0.009      11
  57  -843.78399    986.656        0.1285        -0.004      13
  58  -843.78531    985.903        0.1676        -0.038      13
  59  -843.78716    984.012        0.1279        -0.001      12
  60   -843.7879    985.795        0.0836        -0.023      14
  61  -843.78938    985.871        0.0767         0.004      11
  62  -843.79082    986.316        0.0924        -0.021      11
  63  -843.79255    985.304        0.0493        -0.027      11
  64  -843.79402    985.525        0.0598        -0.037      12
  65  -843.79573    983.158        0.1261        -0.013      11
  66  -843.79757    981.674        0.0578        -0.047      11
  67  -843.79778    978.068        0.0583         0.076      12
  68  -843.79959    980.827        0.0342         0.027      13

VASP's OSZICAR for S29, on the final 3×3×2 k-mesh:
       N       E                     dE             d eps       ncg     rms          rms(c)
DAV:   1    -0.843869208468E+03   -0.84387E+03   -0.76229E+00  6945   0.177E+01    0.371E+00
DAV:   2    -0.843809377606E+03    0.59831E-01   -0.85091E-01  8730   0.652E+00    0.308E+00
DAV:   3    -0.843794481068E+03    0.14897E-01   -0.11752E-01  9150   0.199E+00    0.199E+00
DAV:   4    -0.843789762649E+03    0.47184E-02   -0.32847E-02  8535   0.124E+00    0.786E-01
DAV:   5    -0.843785624745E+03    0.41379E-02   -0.10458E-02  8850   0.700E-01    0.152E-01
DAV:   6    -0.843785494935E+03    0.12981E-03   -0.65626E-03  8760   0.403E-01    0.119E-01
DAV:   7    -0.843785278925E+03    0.21601E-03   -0.54671E-04  8205   0.141E-01    0.626E-02
DAV:   8    -0.843785096829E+03    0.18210E-03   -0.31399E-04  7230   0.820E-02    0.268E-02
DAV:   9    -0.843785058653E+03    0.38176E-04   -0.13627E-04  6720   0.547E-02    0.253E-02
DAV:  10    -0.843785049742E+03    0.89108E-05   -0.66350E-05  5250   0.469E-02
   1 F= -.84378505E+03 E0= -.84378505E+03  d E =-.903211E-41

S30, as DFT relaxed it:
P1; a 9.224, b 9.307, c 11.754, α 77.4, β 83.8, γ 84.8
Cs 0.256 0.742 0.760
Cs 0.759 0.760 0.725
Cs 0.053 0.566 0.446
Cs 0.965 0.911 0.056
Cs 0.756 0.254 0.753
Cs 0.247 0.235 0.760
Cs 0.541 0.119 0.438
Cs 0.473 0.415 0.069
Po 0.829 0.402 0.232
Po 0.109 0.210 0.246
Po 0.976 0.444 0.960
Po 0.331 0.892 0.258
Po 0.635 0.784 0.287
Po 0.514 0.538 0.518
Po 0.495 0.929 0.966
Po 0.044 0.057 0.530
F 0.032 0.266 0.573
F 0.758 0.467 0.921
F 0.037 0.823 0.551
F 0.212 0.451 0.934
F 0.292 0.540 0.590
F 0.970 0.677 0.925
F 0.740 0.478 0.514
F 0.974 0.224 0.935
F 0.447 0.436 0.387
F 0.927 0.617 0.227
F 0.541 0.556 0.690
F 0.000 0.488 0.776
F 0.606 0.789 0.485
F 0.268 0.943 0.943
F 0.513 0.320 0.602
F 0.719 0.957 0.907
F 0.812 0.072 0.549
F 0.478 0.164 0.942
F 0.264 0.032 0.572
F 0.495 0.720 0.924
F 0.703 0.222 0.208
F 0.654 0.758 0.105
F 0.010 0.000 0.713
F 0.494 0.985 0.786
Cs has 5 to 11 F at 2.87–3.46 Å; Po has 0 to 5 F at 2.05–2.32 Å.

The relaxation of S30 on the coarser k-mesh, printed by the script:
step   energy/eV  volume/Å³  force/(eV/Å)  pressure/GPa  cycles
   1  -843.44711    1021.91        0.9651        -0.902      12
   2  -843.46087   1001.599        1.0605        -0.687      14
   3  -843.53806    991.993         0.655        -0.341      11
   4  -843.54947    970.389        0.9048         0.732      12
   5  -843.52419    980.387         1.294         0.555      12
   6  -843.63849    979.209        1.1099         0.113      11
   7  -843.59841    992.732        0.9094        -0.282      13
   8  -843.62386    983.166        0.6956         -0.21      13
   9  -843.67305     983.97        0.4558        -0.064      13
  10  -843.70808    984.261        0.7842        -0.061      12
  11  -843.68338    976.838        0.4685        -0.144      13
  12  -843.66252     978.71        0.8893         0.123      12
  13  -843.64855     971.64         0.639         0.084      13
  14  -843.69124    974.082        0.6058        -0.113      13
  15  -843.67288    979.256        0.5219        -0.103      12
  16  -843.72279    969.593        0.3936         0.242      15
  17  -843.72202    977.886        0.5464        -0.184      12
  18  -843.72582    978.523        0.5866         -0.05      12
  19  -843.71532    980.706        0.5785         0.047      13
  20  -843.74702    972.665        0.3854         0.076      12
  21  -843.74956    975.789        0.4089        -0.014      12
  22  -843.74903    980.661        0.3921         -0.11      12
  23  -843.76375    975.087        0.2471         0.108      11
  24  -843.75856     977.62         0.371        -0.088      12
  25  -843.77505    977.018        0.2436        -0.006      12
  26  -843.78172    976.649        0.1771        -0.029      12
  27  -843.78631    976.917         0.091        -0.026      12
  28  -843.78665    974.848        0.0884         0.045      12
  29  -843.78828    975.997        0.0421         0.015      13
  30  -843.78784    977.314        0.0461         0.008      13
  31  -843.78905    978.148        0.0417        -0.037      13
  32  -843.78958    976.629        0.0373             0      12

VASP's OSZICAR for S30, on the final 3×3×2 k-mesh:
       N       E                     dE             d eps       ncg     rms          rms(c)
DAV:   1    -0.843863435572E+03   -0.84386E+03   -0.72830E+00  7416   0.173E+01    0.349E+00
DAV:   2    -0.843799545753E+03    0.63890E-01   -0.85515E-01  8688   0.666E+00    0.325E+00
DAV:   3    -0.843791339549E+03    0.82062E-02   -0.99401E-02  8992   0.171E+00    0.256E+00
DAV:   4    -0.843788015444E+03    0.33241E-02   -0.33570E-02  8144   0.131E+00    0.987E-01
DAV:   5    -0.843779789610E+03    0.82258E-02   -0.20767E-02  8584   0.107E+00    0.270E-01
DAV:   6    -0.843779893485E+03   -0.10387E-03   -0.11810E-02  8504   0.518E-01    0.939E-02
DAV:   7    -0.843779729785E+03    0.16370E-03   -0.75438E-04  7696   0.170E-01    0.481E-02
DAV:   8    -0.843779570448E+03    0.15934E-03   -0.26017E-04  6912   0.810E-02    0.251E-02
DAV:   9    -0.843779524523E+03    0.45925E-04   -0.81497E-05  5520   0.596E-02    0.196E-02
DAV:  10    -0.843779501851E+03    0.22672E-04   -0.10446E-04  5520   0.405E-02    0.116E-02
DAV:  11    -0.843779492196E+03    0.96550E-05   -0.34290E-05  4024   0.352E-02
   1 F= -.84377949E+03 E0= -.84377949E+03  d E =-.409343E-40
